# More states and competing phases in DFT: Na4MnSiPt2Pb4CSeF36

DFT here is VASP in r²SCAN+rVV10.

Na2MnF6, as DFT relaxed it:
P42/mnm; a 4.866, b 4.866, c 9.604, α 90.0, β 90.0, γ 90.0
Na 4e 0.500 0.500 0.164
Mn 2a 0.000 0.000 0.000
F 4f 0.263 0.263 0.000
F 8j 0.819 0.181 0.137
Na has 6 F at 2.21–2.28 Å; Mn has 6 F at 1.81 Å.

The relaxation of Na2MnF6 on the coarser k-mesh, printed by the script:
step   energy/eV  volume/Å³  force/(eV/Å)  pressure/GPa  cycles
   1  -132.10247    230.642        0.0819         -0.91      19
   2  -132.10856     226.06        0.0752         0.133      11
   3  -132.11085    227.428        0.0041         0.129      15

VASP's OSZICAR for Na2MnF6, on the final 5×5×3 k-mesh:
       N       E                     dE             d eps       ncg     rms          rms(c)
DAV:   1     0.358539304893E+04    0.35854E+04   -0.69700E+04  5240   0.229E+03
DAV:   2     0.607450304837E+03   -0.29779E+04   -0.27805E+04  6168   0.110E+03
DAV:   3    -0.126196459594E+03   -0.73365E+03   -0.68712E+03  8664   0.567E+02
DAV:   4    -0.202827455550E+03   -0.76631E+02   -0.75460E+02  9040   0.209E+02
DAV:   5    -0.205102677021E+03   -0.22752E+01   -0.22528E+01  8528   0.384E+01
DAV:   6    -0.205240230656E+03   -0.13755E+00   -0.13711E+00  8928   0.102E+01    0.337E+01
DAV:   7    -0.136435024903E+03    0.68805E+02   -0.39582E+01  7768   0.897E+01    0.162E+01
DAV:   8    -0.132135822406E+03    0.42992E+01   -0.23551E+01  8520   0.750E+01    0.958E+00
DAV:   9    -0.132179495345E+03   -0.43673E-01   -0.30297E+00  8168   0.467E+01    0.543E+00
DAV:  10    -0.132030333046E+03    0.14916E+00   -0.10218E+00  8744   0.173E+01    0.359E+00
DAV:  11    -0.132172930718E+03   -0.14260E+00   -0.35252E-01  7408   0.446E+00    0.258E+00
DAV:  12    -0.132107104565E+03    0.65826E-01   -0.23570E-01  8632   0.122E+01    0.514E-01
DAV:  13    -0.132110008311E+03   -0.29037E-02   -0.24788E-02  8216   0.274E+00    0.188E-01
DAV:  14    -0.132111327945E+03   -0.13196E-02   -0.40498E-03  7496   0.623E-01    0.119E-01
DAV:  15    -0.132111274977E+03    0.52968E-04   -0.75927E-04  8216   0.345E-01    0.769E-02
DAV:  16    -0.132111242100E+03    0.32877E-04   -0.24982E-04  7664   0.143E-01    0.250E-02
DAV:  17    -0.132111274588E+03   -0.32487E-04   -0.93382E-05  7832   0.160E-01    0.255E-02
DAV:  18    -0.132111292831E+03   -0.18243E-04   -0.93032E-06  3968   0.788E-02    0.915E-03
DAV:  19    -0.132111296361E+03   -0.35303E-05   -0.12459E-05  4432   0.403E-02
   1 F= -.13211130E+03 E0= -.13211130E+03  d E =-.251472E-18  mag=     6.0000

MnPbF6, as DFT relaxed it:
R-3m; a 7.124, b 7.124, c 6.811, α 90.0, β 90.0, γ 120.0
Mn 3a 0.000 0.000 0.000
Pb 3b 0.000 0.000 0.500
F 18h 0.784 0.216 0.493
Mn has 6 F at 1.81 Å; Pb has 12 F at 2.67–2.73 Å.

The relaxation of MnPbF6 on the coarser k-mesh, printed by the script:
step   energy/eV  volume/Å³  force/(eV/Å)  pressure/GPa  cycles
   1  -110.30874    101.726        0.0346        -1.481      19
   2  -110.31716     99.705        0.0266        -0.016      11
   3  -110.31739     99.787        0.0015          0.06      12

VASP's OSZICAR for MnPbF6, on the final 5×5×5 k-mesh:
       N       E                     dE             d eps       ncg     rms          rms(c)
DAV:   1     0.957337779473E+03    0.95734E+03   -0.44491E+04  7424   0.207E+03
DAV:   2    -0.635160283277E+02   -0.10209E+04   -0.93968E+03  7712   0.862E+02
DAV:   3    -0.146362488441E+03   -0.82846E+02   -0.82047E+02  7920   0.251E+02
DAV:   4    -0.148848134067E+03   -0.24856E+01   -0.24825E+01  7792   0.445E+01
DAV:   5    -0.148971275681E+03   -0.12314E+00   -0.12313E+00  7152   0.904E+00
DAV:   6    -0.148983924320E+03   -0.12649E-01   -0.12648E-01  8336   0.289E+00    0.240E+01
DAV:   7    -0.112170862169E+03    0.36813E+02   -0.24620E+01  7216   0.813E+01    0.109E+01
DAV:   8    -0.110456755374E+03    0.17141E+01   -0.70267E+00  9072   0.570E+01    0.649E+00
DAV:   9    -0.110448590351E+03    0.81650E-02   -0.11876E+00  7936   0.399E+01    0.387E+00
DAV:  10    -0.110338058094E+03    0.11053E+00   -0.57132E-01  9088   0.197E+01    0.303E+00
DAV:  11    -0.110324927707E+03    0.13130E-01   -0.16161E-01  7200   0.110E+01    0.110E+00
DAV:  12    -0.110316265634E+03    0.86621E-02   -0.57383E-02  8864   0.523E+00    0.382E-01
DAV:  13    -0.110317411597E+03   -0.11460E-02   -0.89862E-03  7424   0.295E+00    0.151E-01
DAV:  14    -0.110317334647E+03    0.76950E-04   -0.73201E-04  8112   0.664E-01    0.896E-02
DAV:  15    -0.110317271486E+03    0.63161E-04   -0.36593E-04  8464   0.441E-01    0.235E-02
DAV:  16    -0.110317284814E+03   -0.13327E-04   -0.33984E-05  8000   0.175E-01    0.174E-02
DAV:  17    -0.110317287741E+03   -0.29272E-05   -0.10740E-05  6384   0.119E-01    0.812E-03
DAV:  18    -0.110317285865E+03    0.18757E-05   -0.87483E-07  4304   0.320E-02
   1 F= -.11031729E+03 E0= -.11031729E+03  d E =-.171818-116  mag=     3.0000

SiPbF6, as DFT relaxed it:
R-3m; a 7.000, b 7.000, c 6.700, α 90.0, β 90.0, γ 120.0
Si 3a 0.000 0.000 0.000
Pb 3b 0.000 0.000 0.500
F 18h 0.779 0.559 0.483
Si has 6 F at 1.69 Å; Pb has 12 F at 2.68–2.72 Å.

The relaxation of SiPbF6 on the coarser k-mesh, printed by the script:
step   energy/eV  volume/Å³  force/(eV/Å)  pressure/GPa  cycles
   1   -106.6171     96.777        0.0473        -1.134       8
   2  -106.62675     94.854        0.0516         0.343      11
   3  -106.63106      94.76        0.0054        -0.148      10

VASP's OSZICAR for SiPbF6, on the final 5×5×5 k-mesh:
       N       E                     dE             d eps       ncg     rms          rms(c)
DAV:   1    -0.106665375182E+03   -0.10667E+03   -0.96819E-01  2432   0.117E+01    0.145E+00
DAV:   2    -0.106636273050E+03    0.29102E-01   -0.10965E-01  2864   0.336E+00    0.166E+00
DAV:   3    -0.106631428614E+03    0.48444E-02   -0.13195E-02  3040   0.111E+00    0.909E-01
DAV:   4    -0.106631056763E+03    0.37185E-03   -0.24382E-03  3008   0.603E-01    0.200E-01
DAV:   5    -0.106631029767E+03    0.26996E-04   -0.41090E-04  2976   0.179E-01    0.497E-02
DAV:   6    -0.106631038385E+03   -0.86182E-05   -0.52694E-05  2576   0.842E-02    0.314E-02
DAV:   7    -0.106631039303E+03   -0.91825E-06   -0.27846E-06  1792   0.312E-02
   1 F= -.10663104E+03 E0= -.10663104E+03  d E =-.391880E-13

SiPb2F8, as DFT relaxed it:
C2/m; a 9.973, b 7.259, c 4.701, α 90.0, β 108.3, γ 90.0
Si 2a 0.000 0.000 0.000
Pb 4i 0.162 0.500 0.342
F 8j 0.104 0.834 0.224
F 4i 0.394 0.500 0.211
F 4i 0.086 0.500 0.806
Si has 6 F at 1.66–1.72 Å; Pb has 6 F at 2.35–2.57 Å.

The relaxation of SiPb2F8 on the coarser k-mesh, printed by the script:
step   energy/eV  volume/Å³  force/(eV/Å)  pressure/GPa  cycles
   1  -175.18145    164.937        0.0929        -1.079       8
   2  -175.19448     161.66        0.0963         0.145      11
   3   -175.1972    161.662        0.0217         -0.09      12
   4  -175.19764    161.526        0.0126         0.042      13

VASP's OSZICAR for SiPb2F8, on the final 5×4×4 k-mesh:
       N       E                     dE             d eps       ncg     rms          rms(c)
DAV:   1    -0.175214989459E+03   -0.17521E+03   -0.18826E+00  4528   0.161E+01    0.152E+00
DAV:   2    -0.175201566808E+03    0.13423E-01   -0.15579E-01  5640   0.462E+00    0.152E+00
DAV:   3    -0.175197626070E+03    0.39407E-02   -0.22041E-02  5480   0.138E+00    0.798E-01
DAV:   4    -0.175197713826E+03   -0.87757E-04   -0.26767E-03  5984   0.732E-01    0.240E-01
DAV:   5    -0.175197607950E+03    0.10588E-03   -0.10350E-03  5368   0.311E-01    0.546E-02
DAV:   6    -0.175197618102E+03   -0.10152E-04   -0.12221E-04  5128   0.119E-01    0.384E-02
DAV:   7    -0.175197622313E+03   -0.42109E-05   -0.68817E-06  3176   0.426E-02    0.161E-02
DAV:   8    -0.175197621541E+03    0.77173E-06   -0.65676E-06  3120   0.304E-02
   1 F= -.17519762E+03 E0= -.17519762E+03  d E =-.344421-115

Pb3F8, as DFT relaxed it:
Pc; a 5.463, b 11.718, c 9.719, α 90.0, β 90.1, γ 90.0
Pb 2a 0.754 0.904 0.768
Pb 2a 0.254 0.596 0.232
Pb 2a 0.789 0.805 0.149
Pb 2a 0.289 0.695 0.851
Pb 2a 0.777 0.594 0.535
Pb 2a 0.277 0.906 0.464
F 2a 0.419 0.903 0.876
F 2a 0.918 0.597 0.125
F 2a 0.969 0.083 0.449
F 2a 0.469 0.417 0.552
F 2a 0.016 0.286 0.857
F 2a 0.517 0.215 0.143
F 2a 0.500 0.697 0.349
F 2a 0.001 0.804 0.651
F 2a 0.565 0.002 0.615
F 2a 0.065 0.498 0.384
F 2a 0.041 0.978 0.206
F 2a 0.540 0.521 0.795
F 2a 0.742 0.738 0.874
F 2a 0.240 0.762 0.125
F 2a 0.677 0.084 0.856
F 2a 0.178 0.416 0.144
Pb has 7 to 9 F at 2.11–2.86 Å.

The relaxation of Pb3F8 on the coarser k-mesh, printed by the script:
step   energy/eV  volume/Å³  force/(eV/Å)  pressure/GPa  cycles
   1  -863.16468    651.961        0.1091         -2.11       8
   2  -863.30244    639.007        0.1099        -1.296      11
   3  -863.40419    625.086        0.0409        -0.348      11
   4  -863.41004    621.075        0.0229         0.117      10
   5  -863.41153     622.16        0.0128         0.025       9

VASP's OSZICAR for Pb3F8, on the final 4×3×2 k-mesh:
       N       E                     dE             d eps       ncg     rms          rms(c)
DAV:   1    -0.863601432126E+03   -0.86360E+03   -0.68584E+00  9272   0.175E+01    0.281E+00
DAV:   2    -0.863432216698E+03    0.16922E+00   -0.74456E-01 12992   0.646E+00    0.116E+00
DAV:   3    -0.863426077959E+03    0.61387E-02   -0.12998E-01 12488   0.201E+00    0.695E-01
DAV:   4    -0.863429161213E+03   -0.30833E-02   -0.45276E-02 12144   0.181E+00    0.408E-01
DAV:   5    -0.863425150531E+03    0.40107E-02   -0.12760E-02 12552   0.788E-01    0.446E-02
DAV:   6    -0.863425273674E+03   -0.12314E-03   -0.13981E-03 12600   0.189E-01    0.361E-02
DAV:   7    -0.863425270214E+03    0.34597E-05   -0.71269E-05  7600   0.785E-02
   1 F= -.86342527E+03 E0= -.86342527E+03  d E =-.101725E-94

Pb2F5, as DFT relaxed it:
Cmcm; a 10.555, b 12.748, c 6.017, α 90.0, β 90.0, γ 90.0
Pb 4c 0.500 0.319 0.750
Pb 8g 0.217 0.894 0.250
Pb 4c 0.500 0.889 0.750
F 8g 0.825 0.088 0.250
F 8f 0.500 0.401 0.448
F 8e 0.635 0.000 0.000
F 16h 0.623 0.776 0.033
Pb has 8 or 9 F at 2.10–2.93 Å.

The relaxation of Pb2F5 on the coarser k-mesh, printed by the script:
step   energy/eV  volume/Å³  force/(eV/Å)  pressure/GPa  cycles
   1  -569.61277    412.981        0.0672        -1.542      10
   2  -569.65165    404.776        0.0713        -0.019      12
   3  -569.65455    404.822        0.0053         0.027      11

VASP's OSZICAR for Pb2F5, on the final 4×3×3 k-mesh:
       N       E                     dE             d eps       ncg     rms          rms(c)
DAV:   1    -0.569764804009E+03   -0.56976E+03   -0.43725E+00  5136   0.173E+01    0.212E+00
DAV:   2    -0.569669708907E+03    0.95095E-01   -0.42219E-01  7032   0.579E+00    0.884E-01
DAV:   3    -0.569666310945E+03    0.33980E-02   -0.72939E-02  7112   0.180E+00    0.545E-01
DAV:   4    -0.569668740997E+03   -0.24301E-02   -0.32694E-02  6536   0.180E+00    0.372E-01
DAV:   5    -0.569665505213E+03    0.32358E-02   -0.95461E-03  6704   0.823E-01    0.456E-02
DAV:   6    -0.569665651841E+03   -0.14663E-03   -0.14078E-03  6960   0.230E-01    0.498E-02
DAV:   7    -0.569665650101E+03    0.17403E-05   -0.87428E-05  5216   0.954E-02    0.290E-02
DAV:   8    -0.569665641819E+03    0.82820E-05   -0.51383E-05  4680   0.542E-02
   1 F= -.56966564E+03 E0= -.56966564E+03  d E =-.137941E-58

Pb7F17, as DFT relaxed it:
P1; a 9.201, b 9.213, c 9.286, α 72.8, β 72.9, γ 72.2
Pb 0.529 0.377 0.848
Pb 0.388 0.845 0.538
Pb 0.821 0.524 0.382
Pb 0.151 0.474 0.613
Pb 0.619 0.185 0.462
Pb 0.481 0.597 0.178
Pb 0.101 0.688 0.970
Pb 0.737 0.757 0.754
Pb 0.944 0.110 0.712
Pb 0.302 0.046 0.904
Pb 0.679 0.931 0.128
Pb 0.053 0.880 0.328
Pb 0.246 0.262 0.269
Pb 0.884 0.281 0.074
F 0.010 0.037 0.963
F 0.855 0.874 0.882
F 0.538 0.867 0.966
F 0.649 0.501 0.922
F 0.998 0.573 0.807
F 0.726 0.196 0.936
F 0.214 0.904 0.740
F 0.493 0.939 0.661
F 0.462 0.638 0.718
F 0.851 0.958 0.571
F 0.728 0.401 0.664
F 0.304 0.417 0.782
F 0.950 0.644 0.536
F 0.567 0.190 0.743
F 0.634 0.768 0.450
F 0.069 0.288 0.788
F 0.219 0.697 0.580
F 0.867 0.262 0.354
F 0.561 0.476 0.423
F 0.935 0.762 0.200
F 0.329 0.280 0.555
F 0.399 0.814 0.316
F 0.048 0.350 0.507
F 0.737 0.639 0.133
F 0.229 0.551 0.366
F 0.178 0.019 0.468
F 0.584 0.315 0.206
F 0.465 0.048 0.370
F 0.817 0.048 0.250
F 0.242 0.810 0.078
F 0.046 0.452 0.144
F 0.355 0.487 0.021
F 0.429 0.191 0.029
F 0.140 0.121 0.153
Pb has 7 to 10 F at 2.11–2.97 Å.

The relaxation of Pb7F17 on the coarser k-mesh, printed by the script:
step   energy/eV  volume/Å³  force/(eV/Å)  pressure/GPa  cycles
   1  -992.42401    721.385        0.1524        -1.892       9
   2  -992.55641    707.052        0.1487        -0.728      11
   3  -992.60891    695.912        0.0421         0.166      11
   4  -992.61113    697.805         0.015         0.009      11

VASP's OSZICAR for Pb7F17, on the final 3×3×3 k-mesh:
       N       E                     dE             d eps       ncg     rms          rms(c)
DAV:   1    -0.992864019157E+03   -0.99286E+03   -0.73866E+00 10936   0.172E+01    0.323E+00
DAV:   2    -0.992618997768E+03    0.24502E+00   -0.91060E-01 13840   0.680E+00    0.119E+00
DAV:   3    -0.992612683648E+03    0.63141E-02   -0.14901E-01 13952   0.192E+00    0.773E-01
DAV:   4    -0.992617716895E+03   -0.50332E-02   -0.67873E-02 12720   0.199E+00    0.548E-01
DAV:   5    -0.992610864347E+03    0.68525E-02   -0.19954E-02 13272   0.946E-01    0.622E-02
DAV:   6    -0.992611090116E+03   -0.22577E-03   -0.28575E-03 13752   0.251E-01    0.618E-02
DAV:   7    -0.992611086646E+03    0.34706E-05   -0.13966E-04  9576   0.929E-02
   1 F= -.99261109E+03 E0= -.99261109E+03  d E =-.187786E-68

NaSeF5, as DFT relaxed it:
Pnma; a 9.787, b 5.702, c 7.048, α 90.0, β 90.0, γ 90.0
Na 4c 0.003 0.250 0.330
Se 4c 0.770 0.250 0.869
F 8d 0.900 0.025 0.856
F 8d 0.640 0.024 0.950
F 4c 0.309 0.250 0.390
Na has 7 F at 2.25–2.45 Å; Se has 5 F at 1.74–1.90 Å.

The relaxation of NaSeF5 on the coarser k-mesh, printed by the script:
step   energy/eV  volume/Å³  force/(eV/Å)  pressure/GPa  cycles
   1   -187.8452    405.519         0.388        -1.289       9
   2  -187.87998    397.459        0.3782        -0.825      10
   3    -187.922    389.122        0.0491         0.094      11
   4  -187.92722    392.037        0.0111         0.047       9
   5  -187.92793    393.288        0.0072        -0.088      11

VASP's OSZICAR for NaSeF5, on the final 4×4×3 k-mesh:
       N       E                     dE             d eps       ncg     rms          rms(c)
DAV:   1    -0.187940451100E+03   -0.18794E+03   -0.37890E+00  5660   0.178E+01    0.144E+00
DAV:   2    -0.187937194051E+03    0.32570E-02   -0.22543E-01  7112   0.301E+00    0.720E-01
DAV:   3    -0.187935560183E+03    0.16339E-02   -0.19664E-02  7272   0.740E-01    0.304E-01
DAV:   4    -0.187935496597E+03    0.63586E-04   -0.26435E-03  7240   0.391E-01    0.809E-02
DAV:   5    -0.187935363771E+03    0.13283E-03   -0.28820E-04  7360   0.142E-01    0.267E-02
DAV:   6    -0.187935311045E+03    0.52726E-04   -0.68496E-05  6392   0.540E-02    0.874E-03
DAV:   7    -0.187935293790E+03    0.17255E-04   -0.14315E-05  3952   0.266E-02    0.362E-03
DAV:   8    -0.187935293203E+03    0.58633E-06   -0.31626E-06  3112   0.176E-02
   1 F= -.18793529E+03 E0= -.18793529E+03  d E =-.188507E-34

Na2PbF6, as DFT relaxed it:
P42/mnm; a 5.061, b 5.061, c 10.224, α 90.0, β 90.0, γ 90.0
Na 4e 0.000 0.000 0.335
Pb 2a 0.000 0.000 0.000
F 4f 0.710 0.710 0.000
F 8j 0.691 0.691 0.347
Na has 6 F at 2.22–2.31 Å; Pb has 6 F at 2.08 Å.

The relaxation of Na2PbF6 on the coarser k-mesh, printed by the script:
step   energy/eV  volume/Å³  force/(eV/Å)  pressure/GPa  cycles
   1  -204.67611     270.45        0.1017        -0.925      10
   2  -204.70423    265.076        0.1109        -0.124      11
   3  -204.71178    261.907        0.0074          0.14      10

VASP's OSZICAR for Na2PbF6, on the final 5×5×3 k-mesh:
       N       E                     dE             d eps       ncg     rms          rms(c)
DAV:   1    -0.204712798466E+03   -0.20471E+03   -0.26683E+00  2704   0.190E+01    0.122E+00
DAV:   2    -0.204719349935E+03   -0.65515E-02   -0.27162E-01  3728   0.462E+00    0.617E-01
DAV:   3    -0.204717481737E+03    0.18682E-02   -0.19571E-02  3440   0.105E+00    0.177E-01
DAV:   4    -0.204717288393E+03    0.19334E-03   -0.16130E-03  4072   0.401E-01    0.635E-02
DAV:   5    -0.204716998713E+03    0.28968E-03   -0.19341E-04  3664   0.137E-01    0.200E-02
DAV:   6    -0.204716925490E+03    0.73223E-04   -0.13981E-05  2328   0.521E-02    0.100E-02
DAV:   7    -0.204716908868E+03    0.16622E-04   -0.10964E-05  1816   0.259E-02    0.260E-03
DAV:   8    -0.204716901063E+03    0.78041E-05   -0.36511E-06  1672   0.233E-02    0.773E-04
DAV:   9    -0.204716905640E+03   -0.45766E-05   -0.16449E-06  1568   0.140E-02
   1 F= -.20471691E+03 E0= -.20471691E+03  d E =-.242857-117

Mn2PbF8, as DFT relaxed it:
C2; a 12.136, b 5.008, c 5.392, α 90.0, β 108.8, γ 90.0
Mn 4c 0.247 0.501 0.245
Pb 2b 0.000 0.480 0.500
F 4c 0.306 0.678 0.566
F 4c 0.104 0.635 0.207
F 4c 0.191 0.342 0.914
F 4c 0.393 0.359 0.295
Mn has 6 F at 1.82–2.15 Å; Pb has 6 F at 2.37–2.74 Å.

The relaxation of Mn2PbF8 on the coarser k-mesh, printed by the script:
step   energy/eV  volume/Å³  force/(eV/Å)  pressure/GPa  cycles
   1  -140.89453    158.009        0.1076        -0.851      21
   2  -140.90176    154.869        0.1079        -0.194      12
   3  -140.90765    154.736        0.0165         0.179      14
   4  -140.90767    155.103         0.016         0.057      14

VASP's OSZICAR for Mn2PbF8, on the final 5×5×4 k-mesh:
       N       E                     dE             d eps       ncg     rms          rms(c)
DAV:   1     0.261122997556E+04    0.26112E+04   -0.52009E+04 17684   0.262E+03
DAV:   2     0.466699580834E+03   -0.21445E+04   -0.20215E+04 19007   0.124E+03
DAV:   3    -0.114114710374E+03   -0.58081E+03   -0.54275E+03 25948   0.674E+02
DAV:   4    -0.188270636513E+03   -0.74156E+02   -0.71379E+02 26568   0.291E+02
DAV:   5    -0.193163691778E+03   -0.48931E+01   -0.47213E+01 25408   0.711E+01
DAV:   6    -0.193675930862E+03   -0.51224E+00   -0.50283E+00 26632   0.254E+01    0.310E+01
DAV:   7    -0.141758420189E+03    0.51918E+02   -0.65835E+01 22160   0.124E+02    0.149E+01
DAV:   8    -0.140973819858E+03    0.78460E+00   -0.85668E+00 26784   0.423E+01    0.780E+00
DAV:   9    -0.140889134994E+03    0.84685E-01   -0.14591E+00 26576   0.155E+01    0.450E+00
DAV:  10    -0.140881797734E+03    0.73373E-02   -0.10306E+00 21816   0.204E+01    0.211E+00
DAV:  11    -0.140908744355E+03   -0.26947E-01   -0.15036E-01 26208   0.703E+00    0.803E-01
DAV:  12    -0.140906015964E+03    0.27284E-02   -0.22952E-02 26640   0.205E+00    0.409E-01
DAV:  13    -0.140908800983E+03   -0.27850E-02   -0.16010E-02 24496   0.213E+00    0.201E-01
DAV:  14    -0.140908712800E+03    0.88184E-04   -0.15673E-03 26920   0.641E-01    0.114E-01
DAV:  15    -0.140909251500E+03   -0.53870E-03   -0.13044E-03 25736   0.444E-01    0.536E-02
DAV:  16    -0.140909244710E+03    0.67900E-05   -0.10042E-04 26784   0.179E-01    0.210E-02
DAV:  17    -0.140909267902E+03   -0.23192E-04   -0.32672E-05 23960   0.762E-02    0.940E-03
DAV:  18    -0.140909276982E+03   -0.90806E-05   -0.36358E-06 10360   0.402E-02    0.568E-03
DAV:  19    -0.140909281741E+03   -0.47588E-05   -0.19602E-06 10456   0.303E-02    0.265E-03
DAV:  20    -0.140909281515E+03    0.22594E-06   -0.13270E-06 10216   0.267E-02
   1 F= -.14090928E+03 E0= -.14090928E+03  d E =-.187945E-23  mag=     8.0000

MnSe2F12, as DFT relaxed it:
P-1; a 5.301, b 5.745, c 8.118, α 69.7, β 73.4, γ 63.9
Mn 1f 0.500 0.000 0.500
Se 2i 0.265 0.741 0.255
F 2i 0.103 0.588 0.197
F 2i 0.067 0.051 0.141
F 2i 0.435 0.694 0.603
F 2i 0.121 0.191 0.518
F 2i 0.496 0.026 0.716
F 2i 0.469 0.307 0.922
Mn has 6 F at 1.81 Å; Se has 3 F at 1.70–1.71 Å.

The relaxation of MnSe2F12 on the coarser k-mesh, printed by the script:
step   energy/eV  volume/Å³  force/(eV/Å)  pressure/GPa  cycles
   1  -110.01683    241.617        0.2805        -1.442      19
   2  -110.03878    236.813        0.2672        -1.367      16
   3  -110.07585    229.495         0.223        -1.157      15
   4  -110.11154    222.438        0.1635         -0.84      13
   5  -110.14266    215.444        0.1264        -0.434      13
   6  -110.16651    208.574        0.1445         0.145      12
   7  -110.17584    202.615        0.2152         0.903      12
   8  -110.17899     203.43        0.2153         0.845      12
   9  -110.18348     204.98        0.1787         0.699      13
  10  -110.18913    204.623        0.1663         0.555      14
  11  -110.19434    204.497        0.1198          0.33      11
  12  -110.19682    205.981         0.075        -0.102      13
  13  -110.19817    205.641        0.0174        -0.021      12

VASP's OSZICAR for MnSe2F12, on the final 5×5×3 k-mesh:
       N       E                     dE             d eps       ncg     rms          rms(c)
DAV:   1     0.173461684795E+04    0.17346E+04   -0.64707E+04 19956   0.189E+03
DAV:   2     0.730558926132E+02   -0.16616E+04   -0.15044E+04 18440   0.107E+03
DAV:   3    -0.161565773836E+03   -0.23462E+03   -0.22961E+03 22576   0.331E+02
DAV:   4    -0.169595328217E+03   -0.80296E+01   -0.78888E+01 21088   0.736E+01
DAV:   5    -0.169868063649E+03   -0.27274E+00   -0.26976E+00 17760   0.125E+01
DAV:   6    -0.169898756618E+03   -0.30693E-01   -0.30608E-01 19940   0.525E+00    0.258E+01
DAV:   7    -0.113687558399E+03    0.56211E+02   -0.21059E+01 19352   0.762E+01    0.139E+01
DAV:   8    -0.110332990432E+03    0.33546E+01   -0.16208E+01 21512   0.689E+01    0.870E+00
DAV:   9    -0.110362420269E+03   -0.29430E-01   -0.26730E+00 19576   0.566E+01    0.534E+00
DAV:  10    -0.110125033693E+03    0.23739E+00   -0.11536E+00 22272   0.215E+01    0.380E+00
DAV:  11    -0.110214821084E+03   -0.89787E-01   -0.46238E-01 20316   0.752E+00    0.177E+00
DAV:  12    -0.110194615536E+03    0.20206E-01   -0.11081E-01 22280   0.775E+00    0.489E-01
DAV:  13    -0.110198135832E+03   -0.35203E-02   -0.13048E-02 21600   0.151E+00    0.165E-01
DAV:  14    -0.110199088381E+03   -0.95255E-03   -0.29024E-03 21984   0.125E+00    0.226E-01
DAV:  15    -0.110198565989E+03    0.52239E-03   -0.26643E-03 21088   0.968E-01    0.450E-02
DAV:  16    -0.110198630880E+03   -0.64891E-04   -0.40519E-04 21664   0.344E-01    0.582E-02
DAV:  17    -0.110198598418E+03    0.32462E-04   -0.10041E-04 20968   0.183E-01    0.143E-02
DAV:  18    -0.110198591053E+03    0.73655E-05   -0.81546E-06  9472   0.872E-02    0.455E-03
DAV:  19    -0.110198592582E+03   -0.15295E-05   -0.12053E-05 11236   0.418E-02
   1 F= -.11019859E+03 E0= -.11019859E+03  d E =-.836284E-21  mag=     3.0000
